# A search for the first reaction for Ag3Hg: NaInAgHgO2

Its self-consistent runs, the preliminary ones and those for corrections included. Energies and band edges depend on the cutoff and k-points, and different programs and functionals share no zero
| Program | Functional | Cutoff (eV) | Cell | Å³/atom | k-points | Energy (eV) | Pressure (GPa) | Largest force (eV/Å) |
| --- | --- | --- | --- | --- | --- | --- | --- | --- |
| VASP | r2scan+rvv10 (spin) | 500 | Hg1Ag5 | 18.047 | 14 | −142.23200 |  | 0.0075 |
| VASP | r2scan+rvv10 | 600 | Hg1Ag5 | 17.602 | 19 | −142.45527 | −0.103 | 0.0050 |
| VASP | r2scan+rvv10 (spin) | 500 | Hg1Ag5 | 17.602 | 50 | −142.41357 |  | 0.0352 |
| VASP | r2scan+rvv10 | 500 | Hg1Ag5 | 17.602 | 50 | −142.41357 |  | 0.0330 |
| VASP | r2scan+rvv10 | 600 | Hg1Ag5 | 17.602 | 88 | −142.53277 | 0.065 | 0.0337 |
| VASP | r2scan+rvv10 (spin) | 500 | Ag4Hg1 | 18.189 | 11 | −123.69306 |  | 0.0920 |
| VASP | r2scan+rvv10 | 600 | Ag4Hg1 | 17.770 | 18 | −123.72360 | 0.009 | 0.0055 |
| VASP | r2scan+rvv10 (spin) | 500 | Ag4Hg1 | 17.770 | 42 | −123.62653 |  | 0.0154 |
| VASP | r2scan+rvv10 | 500 | Ag4Hg1 | 17.770 | 42 | −123.62653 |  | 0.0163 |
| VASP | r2scan+rvv10 | 600 | Ag4Hg1 | 17.770 | 75 | −123.74659 | −0.081 | 0.0126 |
| VASP | r2scan+rvv10 (spin) | 500 | Ag8Hg3 | 18.449 | 12 | −296.10036 |  | 0.0938 |
| VASP | r2scan+rvv10 | 600 | Ag8Hg3 | 17.993 | 18 | −296.23884 | −0.061 | 0.0086 |
| VASP | r2scan+rvv10 (spin) | 500 | Ag8Hg3 | 17.993 | 41 | −295.89246 |  | 0.0795 |
| VASP | r2scan+rvv10 | 500 | Ag8Hg3 | 17.993 | 41 | −295.89245 |  | 0.0801 |
| VASP | r2scan+rvv10 | 600 | Ag8Hg3 | 17.993 | 69 | −296.16126 | 0.293 | 0.0738 |
| VASP | r2scan+rvv10 | 600 | Ag8Hg3 | 18.036 | 69 | −296.21781 | 0.015 | 0.0022 |
| VASP | r2scan+rvv10 (spin) | 500 | Ag8Hg1 | 17.832 | 9 | −198.20646 |  | 0.0385 |
| VASP | r2scan+rvv10 | 600 | Ag8Hg1 | 17.386 | 11 | −198.83191 | 0.036 | 0.0005 |
| VASP | r2scan+rvv10 (spin) | 500 | Ag8Hg1 | 17.386 | 26 | −198.59508 |  | 0.0530 |
| VASP | r2scan+rvv10 | 500 | Ag8Hg1 | 17.386 | 26 | −198.59508 |  | 0.0502 |
| VASP | r2scan+rvv10 | 600 | Ag8Hg1 | 17.386 | 42 | −198.79033 | 0.058 | 0.0717 |
| VASP | r2scan+rvv10 (spin) | 500 | Ag7Hg1 | 17.896 | 4 | −179.56060 |  | 0.0000 |
| VASP | r2scan+rvv10 | 600 | Ag7Hg1 | 17.544 | 8 | −179.94790 | −0.030 | 0.0000 |
| VASP | r2scan+rvv10 (spin) | 500 | Ag7Hg1 | 17.544 | 16 | −179.97373 |  | 0.0000 |
| VASP | r2scan+rvv10 | 500 | Ag7Hg1 | 17.544 | 16 | −179.97374 |  | 0.0000 |
| VASP | r2scan+rvv10 | 600 | Ag7Hg1 | 17.544 | 20 | −180.09705 | −0.594 | 0.0000 |
| VASP | r2scan+rvv10 (spin) | 500 | Ag13Hg3 | 18.170 | 8 | −389.62202 |  | 0.0939 |
| VASP | r2scan+rvv10 | 600 | Ag13Hg3 | 17.740 | 12 | −390.13037 | −0.112 | 0.0081 |
| VASP | r2scan+rvv10 (spin) | 500 | Ag13Hg3 | 17.740 | 26 | −389.83378 |  | 0.0381 |
| VASP | r2scan+rvv10 | 500 | Ag13Hg3 | 17.740 | 26 | −389.83378 |  | 0.0371 |
| VASP | r2scan+rvv10 | 600 | Ag13Hg3 | 17.740 | 36 | −389.99182 | −0.175 | 0.0243 |
| VASP | r2scan+rvv10 (spin) | 500 | Hg3S3 | 25.115 | 7 | −170.94647 |  | 0.0674 |
| VASP | r2scan+rvv10 | 600 | Hg3S3 | 23.962 | 7 | −170.99337 | 0.069 | 0.0016 |
| VASP | r2scan+rvv10 | 600 | Hg3S3 | 23.962 | 28 | −171.01184 | 0.075 | 0.0228 |
| VASP | r2scan+rvv10 (spin) | 500 | Ag6Hg2 | 18.303 | 9 | −209.60367 |  | 0.0257 |
| VASP | r2scan+rvv10 | 600 | Ag6Hg2 | 17.900 | 12 | −210.14718 | 0.044 | 0.0015 |
| VASP | r2scan+rvv10 (spin) | 500 | Ag6Hg2 | 17.900 | 24 | −209.84888 |  | 0.0393 |
| VASP | r2scan+rvv10 | 500 | Ag6Hg2 | 17.900 | 24 | −209.84888 |  | 0.0334 |
| VASP | r2scan+rvv10 | 600 | Ag6Hg2 | 17.900 | 40 | −209.99710 | 0.100 | 0.0469 |
| VASP | r2scan+rvv10 (spin) | 500 | Hg1Ag3 | 18.316 | 12 | −104.90160 |  | 0.0000 |
| VASP | r2scan+rvv10 | 600 | Hg1Ag3 | 17.886 | 18 | −105.02318 | −0.137 | 0.0000 |
| VASP | r2scan+rvv10 (spin) | 500 | Hg1Ag3 | 17.886 | 48 | −104.91460 |  | 0.0000 |
| VASP | r2scan+rvv10 | 500 | Hg1Ag3 | 17.886 | 48 | −104.91461 |  | 0.0000 |
| VASP | r2scan+rvv10 | 600 | Hg1Ag3 | 17.886 | 153 | −104.97506 | 0.248 | 0.0000 |
